# Excerpts of the magnetic runs: La2CeZn3Pb3Br21 (part 2 of 2)

These runs are our DFT code's, and start from VASP's structure. Unless another functional is named they are based on r²SCAN, with a Hubbard U where the polymorph has one.

The nominal charges in La2CeZn3Pb3Br21 are La +3, Ce +3, Zn +2, Pb +2 and Br -1.

Heisenberg fit, E = −Σ J s·s′ over pairs of unit spins within 13.51 Å, polymorph S375: 11 orders, rms energy 0.013 meV, rms miss of an order that is left out 0.002 meV
pair   distance (Å)  pairs a cell  J (meV)  error (meV)
Ce–Ce  4.85–4.85     1             0.010    0.000
Ce–Ce  8.64–8.64     1             0.000    0.000
Ce–Ce  8.82–8.82     1             -0.002   0.000
Ce–Ce  10.59–10.59   2             0.000    0.000
Ce–Ce  11.28–11.28   1             0.000    0.000
Ce–Ce  12.20–12.20   2             0.000    0.000

Our DFT code, HSE06, polymorph S375, the lowest order, run in supercell 100/011/002
Crystal: 120 atoms, lattice volume = 3692.448 Å³
Magnetization: 4.0000 μB (520.0000 up, 516.0000 down)
Absolute magnetization: 4.3138 μB (∫|ρ↑−ρ↓|, with the PAW one-centre terms)
E sigma→0 (E₀):  -493212.148212 eV

Our DFT code, HSE06, polymorph S375, a rival (uudd in 100/011/002), run in supercell 100/011/002
Crystal: 120 atoms, lattice volume = 3692.448 Å³
Magnetization: 0.0000 μB (518.0000 up, 518.0000 down)
Absolute magnetization: 4.3126 μB (∫|ρ↑−ρ↓|, with the PAW one-centre terms)
E sigma→0 (E₀):  -493212.148217 eV

That rival above the lowest order, polymorph S375. It is the closest among the orders that fit one supercell with the lowest, kept their moments before the hybrid and differ from it in the fitted pairs' alignments. The hybrid's difference is rounded to a hundredth of a meV
functional  meV a primitive cell
r²SCAN+U    -0.003
HSE06       -0.000

No Monte Carlo for polymorph S375, as the fit doesn't determine the couplings: the orders' rms energy is under a tenth of a meV
range of the orders' energies, a spin, over k_B (K): 0.15

The lowest order after its own relaxation in r²SCAN+U+D4, polymorph S375
state         atoms  volume (Å³ an atom)  space group  E (eV)         gap (eV)  moments (μB)
lowest order  60     30.77                P1           -247112.75618  3.458     Ce +0.99,+0.99



Our DFT code, the run with spin–orbit coupling, polymorph S375. Fully relativistic potentials give this energy a zero of its own.
  R²SCAN+U gives a shell that isn't half full too little orbital moment, in an f shell by several times, so its orbital and total
  moments here are unreliable
Magnetization: |M| = 1.9811 μB,  M = (+1.9811, -0.0001, -0.0001) μB
E sigma→0 (E₀):  -246662.159032 eV
--- Hubbard shell moments (per corrected site; Tr N in electrons; μ in μ_B) ---
  shell 0 (Ce): Tr N=1.1162  μ_S=(+0.9967, +0.0001, +0.0002)  μ_L=(-0.2022, -0.0048, +0.0024)  μ=(+0.7946, -0.0047, +0.0026)
  shell 1 (Ce): Tr N=1.1198  μ_S=(+0.9996, -0.0004, -0.0005)  μ_L=(-0.2050, -0.0003, +0.0031)  μ=(+0.7946, -0.0007, +0.0026)

Our DFT code, high-frequency dielectric response in HSE06, polymorph S375
The run left the spins that it started with, so it sets no share of exact exchange, and the final method is HSE06+D4.

On the structure relaxed in HSE06+D4, polymorph S375 (60 atoms, P1, 30.124 Å³ an atom). The gaps are between the points of a coarse k-mesh, and so are upper limits
method and order        E (eV)         gap (eV)  net moment (μB)  moments (μB)
HSE06+D4, lowest order  -246621.67535  4.307     2.0              Ce +0.99,+0.99

The lowest order's own cell after that relaxation, and its moments over 0.3 μB, polymorph S375
a =  10.5163  -0.0001   0.0318  (Å; length 10.516)
b =   0.1061  12.1178   0.0102  (Å; length 12.118)
c =   3.4352   5.8624  14.1984  (Å; length 15.740)
element  fractional position   moment (μB)
Ce       0.8920 0.6583 0.4970  +0.99
Ce       0.1626 0.3312 0.5134  +0.99

Starting structure, polymorph S432, from a relaxation in r²SCAN+rVV10 that didn't meet its tolerances
atoms  volume (Å³ an atom)
60     30.174

Our DFT code, linear response in r²SCAN+U, polymorph S432, in a first state, with U in = Ce 4.0 eV, cell repeated 1×1×1
Crystal: 60 atoms, lattice volume = 1810.470 Å³
Ce (atom 52 and its equivalents): n₀ = 1.1231, χ₀ = -0.0440 eV⁻¹, χ = -0.0380 eV⁻¹, U = 3.576 eV
Ce (atom 53 and its equivalents): n₀ = 1.1185, χ₀ = -0.0411 eV⁻¹, χ = -0.0360 eV⁻¹, U = 3.413 eV

Our DFT code, linear response in r²SCAN+U, polymorph S432, in the lowest state of the search below, with U in = Ce 3.49 eV, cell repeated 1×1×1
Crystal: 60 atoms, lattice volume = 1810.470 Å³
Ce (atom 52 and its equivalents): n₀ = 1.1332, χ₀ = -0.0496 eV⁻¹, χ = -0.0419 eV⁻¹, U = 3.720 eV
Ce (atom 53 and its equivalents): n₀ = 1.1280, χ₀ = -0.0462 eV⁻¹, χ = -0.0397 eV⁻¹, U = 3.553 eV

U by element, polymorph S432. The U used comes from the state before the last search, as the mean over that element's sites, and the last column is how far it moves when recalculated in that search's lowest state
element  U used (eV)  from             change (eV)
Ce       3.49         linear response  0.15

Occupation-matrix control in r²SCAN+U, polymorph S432, Ce with 1 electrons: 11 of 11 starts converged (its two orbital bases give 11 distinct high-spin fillings), and the lowest 10 are listed.
  
start                above lowest (eV an ion)  gap (eV)  moments (μB)
↑ x3, ↓ none         0.0000                    3.40      Ce +0.99,+0.99
↑ x(y2-z2), ↓ none   0.0187                    3.37      Ce +0.99,+0.99
↑ z(x2-y2), ↓ none   0.0225                    3.37      Ce +0.99,+0.99
↑ yz2, ↓ none        0.0298                    3.36      Ce +0.99,+0.99
↑ y(z2-x2), ↓ none   0.0300                    3.37      Ce +0.99,+0.99
↑ xyz, ↓ none        0.0310                    3.36      Ce +0.99,+0.99
↑ x(x2-3y2), ↓ none  0.1785                    3.11      Ce +0.99,+0.99
↑ z3, ↓ none         0.1862                    3.09      Ce +0.99,+0.99
↑ y3, ↓ none         0.1862                    3.06      Ce +0.99,+0.99
↑ y(3x2-y2), ↓ none  0.1996                    3.07      Ce +0.99,+0.99

The routes to the ground state at that U, polymorph S432. Each is named for its start, which the run is free to leave. The fillings tried have the nominal charge's count of electrons, or one within an electron of it. Where none of them beat the state that the search began with, an element's lowest filling is that state's
route                          E (eV)         gap (eV)  moments (μB)
lowest of all                  -247106.67532  3.399     Ce +0.99,+0.99
each element's lowest filling  -247106.67532  3.4       Ce +0.99,+0.99
Our code's search              -247106.66968  3.377     Ce +0.99,+0.99
U-ramping                      not converged            none

Unlike fillings after relaxation of the cell and atoms in r²SCAN+U+D4, polymorph S432. The spin orders are calculated on filling 1
state      atoms  volume (Å³ an atom)  space group  E (eV)         gap (eV)  moments (μB)
filling 1  60     30.646               P1           -247112.79095  3.353     Ce -0.99,+0.99
filling 2  60     30.646               P1           -247112.79255  3.349     Ce +0.99,-0.99

The same in HSE06+D4, polymorph S432
state      E (eV)         gap (eV)  moments (μB)
filling 2  -246621.67047  4.316     Ce +0.99,-0.99
filling 1  -246621.67173  4.319     Ce -0.99,+0.99

The primitive cell to which the supercells and wavevectors below refer, and its spins, polymorph S432
a =  10.4893   0.0163  -0.0266  (Å; length 10.489)
b =  -0.3195  12.1161  -0.0154  (Å; length 12.120)
c =  -3.2362  -6.1423  14.4841  (Å; length 16.062)
element  fractional position   moment (μB)
Ce       0.3452 0.8256 0.5098  -0.99
Ce       0.6491 0.1420 0.4601  +0.99

Collinear spin orders in r²SCAN+U, polymorph S432, with the occupation matrices held (which in tests changed such energies by up to about a third): the lowest 11 of 11, each against parallel spins in its own supercell (rows of the matrix on the primitive cell)
supercell    spins  above parallel (meV a primitive cell)  gap (eV)
100/010/001  ud     -0.008                                 3.35
100/011/002  uudd   -0.004                                 3.37
101/011/002  uddu   -0.004                                 3.35
100/011/002  uddu   -0.003                                 3.36
100/010/002  uuud   -0.003                                 3.35
101/011/002  uuud   -0.003                                 3.35
101/010/002  uddu   -0.003                                 3.36
101/010/002  uuud   -0.002                                 3.35
100/011/002  uuud   -0.002                                 3.36
101/011/002  uudd   -0.001                                 3.36
101/010/002  uudd   0.001                                  3.35

The order that is called the lowest from here on, polymorph S432
uu in 100/010/001
It lies 0.008 meV a primitive cell above ud in 100/010/001, and is taken because a near-tie goes to the earlier supercell in a fixed list, and to parallel spins.

Heisenberg fit, E = −Σ J s·s′ over pairs of unit spins within 13.5 Å, polymorph S432: 11 orders, rms energy 0.004 meV, rms miss of an order that is left out 0.002 meV
pair   distance (Å)  pairs a cell  J (meV)  error (meV)
Ce–Ce  5.31–5.31     1             -0.001   0.000
Ce–Ce  8.37–8.37     1             -0.001   0.000
Ce–Ce  8.76–8.76     1             -0.001   0.000
Ce–Ce  10.49–10.49   2             0.000    0.000
Ce–Ce  10.59–10.59   1             -0.000   0.000
Ce–Ce  12.12–12.12   2             -0.000   0.000

Our DFT code, HSE06, polymorph S432, the lowest order, run in supercell 100/010/001
Crystal: 60 atoms, lattice volume = 1838.780 Å³
Magnetization: 2.0000 μB (260.0000 up, 258.0000 down)
Absolute magnetization: 2.1562 μB (∫|ρ↑−ρ↓|, with the PAW one-centre terms)
E sigma→0 (E₀):  -246606.101173 eV

Our DFT code, HSE06, polymorph S432, a rival (ud in 100/010/001), run in supercell 100/010/001
Crystal: 60 atoms, lattice volume = 1838.780 Å³
Magnetization: 0.0000 μB (259.0000 up, 259.0000 down)
Absolute magnetization: 2.1520 μB (∫|ρ↑−ρ↓|, with the PAW one-centre terms)
E sigma→0 (E₀):  -246606.101188 eV

That rival above the lowest order, polymorph S432. It is the closest among the orders that fit one supercell with the lowest, kept their moments before the hybrid and differ from it in the fitted pairs' alignments. The hybrid's difference is rounded to a hundredth of a meV
functional  meV a primitive cell
r²SCAN+U    -0.008
HSE06       -0.010

No Monte Carlo for polymorph S432, as the fit doesn't determine the couplings: the orders' rms energy is under a tenth of a meV
range of the orders' energies, a spin, over k_B (K): 0.0504

The lowest order after its own relaxation in r²SCAN+U+D4, polymorph S432
state         atoms  volume (Å³ an atom)  space group  E (eV)         gap (eV)  moments (μB)
lowest order  60     30.67                P1           -247112.79375  3.352     Ce +0.99,-0.99
runs in which some moments turned over or changed size, to under a third, and which so ended in another state than they started in: this one



Our DFT code, the run with spin–orbit coupling, polymorph S432. Fully relativistic potentials give this energy a zero of its own.
  R²SCAN+U gives a shell that isn't half full too little orbital moment, in an f shell by several times, so its orbital and total
  moments here are unreliable
Magnetization: |M| = 0.0002 μB,  M = (+0.0001, -0.0002, +0.0001) μB
E sigma→0 (E₀):  -246662.172230 eV
--- Hubbard shell moments (per corrected site; Tr N in electrons; μ in μ_B) ---
  shell 0 (Ce): Tr N=1.1291  μ_S=(-1.0013, -0.0002, -0.0001)  μ_L=(+0.2061, +0.0015, +0.0039)  μ=(-0.7952, +0.0013, +0.0038)
  shell 1 (Ce): Tr N=1.1253  μ_S=(+0.9980, +0.0000, +0.0002)  μ_L=(-0.2077, -0.0002, -0.0055)  μ=(+0.7903, -0.0002, -0.0053)

Our DFT code, high-frequency dielectric tensor by linear response in HSE06, polymorph S432, and the hybrid's share of exact exchange
  4.175   -0.046    0.064
 -0.046    4.083    0.052
  0.063    0.052    4.017
3 / trace = 3 / 12.275 = 0.244
Our DFT code warned that the k-mesh looks too coarse for this response.

On the structure relaxed in r2SCAN+EpsX+D4, polymorph S432 (60 atoms, P1, 30.292 Å³ an atom). The gaps are between the points of a coarse k-mesh, and so are upper limits
method and order                E (eV)         gap (eV)  net moment (μB)  moments (μB)
r2SCAN+EpsX+D4, lowest order    -247070.1804   5.353     0.0              Ce +1.00,-0.99
r2SCAN+EpsX+D4, parallel spins  -247070.18039  5.335     2.0              Ce +1.00,+0.99
HSE06+D4, lowest order          -246621.75798  4.388     0.0              Ce +0.99,-0.99

The lowest order's own cell after that relaxation, and its moments over 0.3 μB, polymorph S432. Some moments had turned over or changed size by the relaxation before it, so this isn't the order that the runs started in
a =  10.4452   0.0153  -0.0079  (Å; length 10.445)
b =  -0.3193  12.0832  -0.0132  (Å; length 12.087)
c =  -3.1963  -6.1220  14.4092  (Å; length 15.979)
element  fractional position   moment (μB)
Ce       0.3445 0.8260 0.5098  +0.99
Ce       0.6477 0.1421 0.4609  -0.99

Starting structure, polymorph S442, from a relaxation in r²SCAN+rVV10 that didn't meet its tolerances
atoms  volume (Å³ an atom)
60     30.309

Our DFT code, linear response in r²SCAN+U, polymorph S442, in a first state, with U in = Ce 4.0 eV, cell repeated 1×1×1
Crystal: 60 atoms, lattice volume = 1818.530 Å³
The response gave no U.

Mean energy of the shell's filled levels (eV), polymorph S442, and the U at which r²SCAN+U meets HSE06: U in + (HSE06 − at U in) / (at U in + 1 − at U in)
element  measured from                       HSE06  at U in  at U in + 1  U (eV)
Ce       the mean of the filled Br p levels  1.244  0.348    -0.178       2.3

Our DFT code, linear response in r²SCAN+U, polymorph S442, in the lowest state of an earlier search, with U in = Ce 2.3 eV, cell repeated 1×1×1
Crystal: 60 atoms, lattice volume = 1818.530 Å³
Ce (atom 52 and its equivalents): n₀ = 1.1546, χ₀ = -0.0615 eV⁻¹, χ = -0.0495 eV⁻¹, U = 3.922 eV
Ce (atom 53 and its equivalents): n₀ = 1.1568, χ₀ = -0.0630 eV⁻¹, χ = -0.0504 eV⁻¹, U = 3.966 eV

Our DFT code, linear response in r²SCAN+U, polymorph S442, in the lowest state of the search below, with U in = Ce 3.94 eV, cell repeated 1×1×1
Crystal: 60 atoms, lattice volume = 1818.530 Å³
Ce (atom 52 and its equivalents): n₀ = 1.1200, χ₀ = -0.0419 eV⁻¹, χ = -0.0366 eV⁻¹, U = 3.447 eV
Ce (atom 53 and its equivalents): n₀ = 1.1218, χ₀ = -0.0429 eV⁻¹, χ = -0.0373 eV⁻¹, U = 3.494 eV

U by element, polymorph S442. The U used comes from the state before the last search, as the mean over that element's sites, and the last column is how far it moves when recalculated in that search's lowest state
element  U used (eV)  from             change (eV)
Ce       3.94         linear response  -0.47

Occupation-matrix control in r²SCAN+U, polymorph S442, Ce with 1 electrons: 11 of 11 starts converged (its two orbital bases give 11 distinct high-spin fillings), and the lowest 10 are listed. Heights are counted from the state that the search began with, which lies below them all.
  
start                above lowest (eV an ion)  gap (eV)  moments (μB)
↑ xz2, ↓ none        0.0044                    3.25      Ce +0.99,+0.99
↑ x(y2-z2), ↓ none   0.0054                    3.25      Ce +0.99,+0.99
↑ z(x2-y2), ↓ none   0.0286                    3.26      Ce +0.99,+0.99
↑ yz2, ↓ none        0.0419                    3.25      Ce +0.99,+0.99
↑ y(z2-x2), ↓ none   0.0433                    3.25      Ce +0.99,+0.99
↑ xyz, ↓ none        0.0614                    3.25      Ce +0.99,+0.99
↑ y3, ↓ none         0.1591                    3.10      Ce +0.99,+0.99
↑ x3, ↓ none         0.1594                    3.11      Ce +0.99,+0.99
↑ x(x2-3y2), ↓ none  0.1633                    3.10      Ce +0.99,+0.99
↑ z3, ↓ none         0.1646                    3.06      Ce +0.99,+0.99

The routes to the ground state at that U, polymorph S442. Each is named for its start, which the run is free to leave. The fillings tried have the nominal charge's count of electrons, or one within an electron of it. Where none of them beat the state that the search began with, an element's lowest filling is that state's
route                          E (eV)         gap (eV)  moments (μB)
lowest of all                  -247106.62396  3.256     Ce +0.99,+0.99
each element's lowest filling  -247106.62395  3.256     Ce +0.99,+0.99
Our code's search              -247106.62236  3.257     Ce +0.99,-0.99
U-ramping                      not converged            none

Unlike fillings after relaxation of the cell and atoms in r²SCAN+U+D4, polymorph S442. The spin orders are calculated on filling 2
state      atoms  volume (Å³ an atom)  space group  E (eV)         gap (eV)  moments (μB)
filling 1  60     30.816               P1           -247112.7109   3.256     Ce +0.99,+0.99
filling 2  60     30.816               P1           -247112.71092  3.256     Ce +0.99,+0.99

The primitive cell to which the supercells and wavevectors below refer, and its spins, polymorph S442
a =  10.4346   0.0126  -0.0261  (Å; length 10.435)
b =  -0.2758  12.2687  -0.0099  (Å; length 12.272)
c =  -3.2605  -5.9714  14.4555  (Å; length 15.977)
element  fractional position   moment (μB)
Ce       0.6463 0.1410 0.4511  +0.99
Ce       0.9718 0.1354 0.1159  +0.99

Collinear spin orders in r²SCAN+U, polymorph S442, with the occupation matrices held (which in tests changed such energies by up to about a third): the lowest 14 of 19, each against parallel spins in its own supercell (rows of the matrix on the primitive cell)
supercell    spins  above parallel (meV a primitive cell)  gap (eV)
100/011/002  uudd   -0.001                                 3.25
101/010/002  uudd   0.000                                  3.24
100/020/001  uudd   0.001                                  3.25
100/010/002  uuud   0.001                                  3.25
101/010/002  uddu   0.001                                  3.25
101/010/002  uuud   0.001                                  3.24
101/011/002  uuud   0.001                                  3.24
200/010/001  uudd   0.001                                  3.24
100/011/002  uuud   0.001                                  3.25
100/010/002  uudd   0.001                                  3.25
110/020/001  uudd   0.001                                  3.25
110/020/001  uddu   0.002                                  3.24
200/010/001  uddu   0.002                                  3.24
101/011/002  uddu   0.002                                  3.25

The order that is called the lowest from here on, polymorph S442
uu in 100/010/001
It lies 0.001 meV a primitive cell above uudd in 100/011/002, and is taken because a near-tie goes to the earlier supercell in a fixed list, and to parallel spins.

Heisenberg fit, E = −Σ J s·s′ over pairs of unit spins within 12.77 Å, polymorph S442: 19 orders, rms energy 0.002 meV, rms miss of an order that is left out 0.001 meV
pair   distance (Å)  pairs a cell  J (meV)         error (meV)
Ce–Ce  6.89–6.89     1             0.001           0.000
Ce–Ce  7.90–7.90     1             0.001           0.000
Ce–Ce  10.43–10.43   2             -0.000          0.000
Ce–Ce  10.49–10.49   1             not determined
Ce–Ce  12.27–12.27   2             0.000           0.000
Ce–Ce  12.37–12.37   1             not determined
Ce–Ce  12.68–12.68   1             not determined
Ce–Ce  12.74–12.74   1             not determined

Our DFT code, HSE06, polymorph S442, the lowest order, run in supercell 100/010/001
Crystal: 60 atoms, lattice volume = 1848.930 Å³
Magnetization: 2.0000 μB (260.0000 up, 258.0000 down)
Absolute magnetization: 2.1565 μB (∫|ρ↑−ρ↓|, with the PAW one-centre terms)
E sigma→0 (E₀):  -246606.160710 eV

Our DFT code, HSE06, polymorph S442, a rival (ud in 100/010/001), run in supercell 100/010/001
Crystal: 60 atoms, lattice volume = 1848.930 Å³
Magnetization: 0.0000 μB (259.0000 up, 259.0000 down)
Absolute magnetization: 2.1551 μB (∫|ρ↑−ρ↓|, with the PAW one-centre terms)
E sigma→0 (E₀):  -246606.160708 eV

That rival above the lowest order, polymorph S442. It is the closest among the orders that fit one supercell with the lowest, kept their moments before the hybrid and differ from it in the fitted pairs' alignments. The hybrid's difference is rounded to a hundredth of a meV
functional  meV a primitive cell
r²SCAN+U    0.004
HSE06       0.000
other orders that lie below that rival in r²SCAN+U and weren't run in HSE06: 18, the nearest within 0.000 meV of the lowest

No Monte Carlo for polymorph S442, as the fit doesn't determine the couplings: the orders' rms energy is under a tenth of a meV
range of the orders' energies, a spin, over k_B (K): 0.0284

The lowest order after its own relaxation in r²SCAN+U+D4, polymorph S442
state         atoms  volume (Å³ an atom)  space group  E (eV)         gap (eV)  moments (μB)
lowest order  60     30.816               P1           -247112.71092  3.256     Ce +0.99,+0.99



Our DFT code, the run with spin–orbit coupling, polymorph S442. Fully relativistic potentials give this energy a zero of its own.
  R²SCAN+U gives a shell that isn't half full too little orbital moment, in an f shell by several times, so its orbital and total
  moments here are unreliable
Magnetization: |M| = 1.9814 μB,  M = (-1.9814, -0.0001, -0.0001) μB
E sigma→0 (E₀):  -246662.127252 eV
--- Hubbard shell moments (per corrected site; Tr N in electrons; μ in μ_B) ---
  shell 0 (Ce): Tr N=1.1161  μ_S=(-0.9957, +0.0000, -0.0000)  μ_L=(+0.2099, -0.0012, +0.0049)  μ=(-0.7858, -0.0011, +0.0049)
  shell 1 (Ce): Tr N=1.1183  μ_S=(-0.9964, -0.0001, -0.0001)  μ_L=(+0.2070, +0.0005, +0.0041)  μ=(-0.7894, +0.0004, +0.0041)

Our DFT code, high-frequency dielectric tensor by linear response in HSE06, polymorph S442, and the hybrid's share of exact exchange
  4.174   -0.027    0.066
 -0.027    4.024    0.026
  0.066    0.026    4.008
3 / trace = 3 / 12.205 = 0.246
Our DFT code warned that the k-mesh looks too coarse for this response.

On the structure relaxed in r2SCAN+EpsX+D4, polymorph S442 (60 atoms, P1, 30.423 Å³ an atom). The gaps are between the points of a coarse k-mesh, and so are upper limits
method and order              E (eV)         gap (eV)  net moment (μB)  moments (μB)
r2SCAN+EpsX+D4, lowest order  -247069.81768  5.136     2.0              Ce +0.99,+0.99
HSE06+D4, lowest order        -246621.7647   4.159     2.0              Ce +0.99,+0.99

The lowest order's own cell after that relaxation, and its moments over 0.3 μB, polymorph S442
a =  10.3908   0.0146   0.0044  (Å; length 10.391)
b =  -0.2723  12.2237  -0.0079  (Å; length 12.227)
c =  -3.2060  -5.9469  14.3736  (Å; length 15.882)
element  fractional position   moment (μB)
Ce       0.6458 0.1410 0.4518  +0.99
Ce       0.9717 0.1352 0.1157  +0.99

Starting structure, polymorph S448, from a relaxation in r²SCAN+rVV10 that didn't meet its tolerances
atoms  volume (Å³ an atom)
60     30.528

Our DFT code, linear response in r²SCAN+U, polymorph S448, in a first state, with U in = Ce 4.0 eV, cell repeated 1×1×1
Crystal: 60 atoms, lattice volume = 1831.654 Å³
The response gave no U.

Mean energy of the shell's filled levels (eV), polymorph S448, and the U at which r²SCAN+U meets HSE06: U in + (HSE06 − at U in) / (at U in + 1 − at U in)
element  measured from                       HSE06  at U in  at U in + 1  U (eV)
Ce       the mean of the filled Br p levels  1.171  0.28     -0.249       2.32

Our DFT code, linear response in r²SCAN+U, polymorph S448, in the lowest state of an earlier search, with U in = Ce 2.32 eV, cell repeated 1×1×1
Crystal: 60 atoms, lattice volume = 1831.654 Å³
Ce (atom 52 and its equivalents): n₀ = 1.1557, χ₀ = -0.0638 eV⁻¹, χ = -0.0508 eV⁻¹, U = 4.027 eV
Ce (atom 53 and its equivalents): n₀ = 1.1536, χ₀ = -0.0619 eV⁻¹, χ = -0.0497 eV⁻¹, U = 3.954 eV

Our DFT code, linear response in r²SCAN+U, polymorph S448, in the lowest state of the search below, with U in = Ce 3.99 eV, cell repeated 1×1×1
Crystal: 60 atoms, lattice volume = 1831.654 Å³
Ce (atom 52 and its equivalents): n₀ = 1.1198, χ₀ = -0.0429 eV⁻¹, χ = -0.0372 eV⁻¹, U = 3.537 eV
Ce (atom 53 and its equivalents): n₀ = 1.1185, χ₀ = -0.0417 eV⁻¹, χ = -0.0364 eV⁻¹, U = 3.455 eV

U by element, polymorph S448. The U used comes from the state before the last search, as the mean over that element's sites, and the last column is how far it moves when recalculated in that search's lowest state
element  U used (eV)  from             change (eV)
Ce       3.99         linear response  -0.49

Occupation-matrix control in r²SCAN+U, polymorph S448, Ce with 1 electrons: 11 of 11 starts converged (its two orbital bases give 11 distinct high-spin fillings), and the lowest 10 are listed.
  
start                above lowest (eV an ion)  gap (eV)  moments (μB)
↑ y(3x2-y2), ↓ none  0.0000                    3.38      Ce +0.99,+0.99
↑ xz2, ↓ none        0.0000                    3.38      Ce +0.99,+0.99
↑ y3, ↓ none         0.0000                    3.38      Ce +0.99,+0.99
↑ z3, ↓ none         0.0000                    3.38      Ce +0.99,+0.99
↑ x3, ↓ none         0.0007                    3.38      Ce +0.99,+0.99
↑ xyz, ↓ none        0.0032                    3.38      Ce +0.99,+0.99
↑ yz2, ↓ none        0.0135                    3.37      Ce +0.99,+0.99
↑ y(z2-x2), ↓ none   0.0136                    3.37      Ce +0.99,+0.99
↑ x(y2-z2), ↓ none   0.0202                    3.38      Ce +0.99,+0.99
↑ z(x2-y2), ↓ none   0.0312                    3.38      Ce +0.99,+0.99

The routes to the ground state at that U, polymorph S448. Each is named for its start, which the run is free to leave. The fillings tried have the nominal charge's count of electrons, or one within an electron of it. Where none of them beat the state that the search began with, an element's lowest filling is that state's
route                          E (eV)         gap (eV)  moments (μB)
lowest of all                  -247106.71817  3.378     Ce +0.99,-0.99
each element's lowest filling  -247106.71815  3.377     Ce +0.99,+0.99
Our code's search              -247106.71817  3.378     Ce +0.99,-0.99
U-ramping                      not converged            none

Unlike fillings after relaxation of the cell and atoms in r²SCAN+U+D4, polymorph S448. The spin orders are calculated on filling 2
state      atoms  volume (Å³ an atom)  space group  E (eV)         gap (eV)  moments (μB)
filling 1  60     31.041               P1           -247112.76022  3.377     Ce +0.99,+0.99
filling 2  60     31.041               P1           -247112.76027  3.377     Ce +0.99,+0.99

The primitive cell to which the supercells and wavevectors below refer, and its spins, polymorph S448
a =  10.4462   0.0154  -0.0334  (Å; length 10.446)
b =  -0.1465  12.2620  -0.0154  (Å; length 12.263)
c =  -3.4553  -5.8636  14.5585  (Å; length 16.071)
element  fractional position   moment (μB)
Ce       0.8776 0.8340 0.4981  +0.99
Ce       0.9837 0.1290 0.1224  +0.99

Collinear spin orders in r²SCAN+U, polymorph S448, with the occupation matrices held (which in tests changed such energies by up to about a third): the lowest 14 of 19, each against parallel spins in its own supercell (rows of the matrix on the primitive cell)
supercell    spins  above parallel (meV a primitive cell)  gap (eV)
110/020/001  uudd   -0.005                                 3.37
100/020/001  uudd   -0.005                                 3.38
101/011/002  uddu   -0.004                                 3.37
100/010/002  uudd   -0.003                                 3.37
101/010/002  uddu   -0.003                                 3.38
101/011/002  uudd   -0.003                                 3.37
100/010/002  uddu   -0.002                                 3.37
200/010/001  uddu   -0.002                                 3.38
100/011/002  uuud   -0.002                                 3.38
101/010/002  uuud   -0.002                                 3.37
100/010/002  uuud   -0.002                                 3.37
101/011/002  uuud   -0.002                                 3.37
200/010/001  uudd   -0.002                                 3.37
110/020/001  uddu   -0.001                                 3.37

The order that is called the lowest from here on, polymorph S448
uu in 100/010/001
It lies 0.005 meV a primitive cell above uudd in 110/020/001, and is taken because a near-tie goes to the earlier supercell in a fixed list, and to parallel spins.

Heisenberg fit, E = −Σ J s·s′ over pairs of unit spins within 13.34 Å, polymorph S448: 19 orders, rms energy 0.003 meV, rms miss of an order that is left out 0.002 meV
pair   distance (Å)  pairs a cell  J (meV)         error (meV)
Ce–Ce  8.34–8.34     1             -0.001          0.000
Ce–Ce  8.81–8.81     1             not determined
Ce–Ce  9.15–9.15     1             not determined
Ce–Ce  10.45–10.45   2             -0.000          0.000
Ce–Ce  11.34–11.34   1             not determined
Ce–Ce  11.58–11.58   1             not determined
Ce–Ce  12.26–12.26   2             -0.000          0.000
Ce–Ce  13.01–13.01   1             not determined

Our DFT code, HSE06, polymorph S448, the lowest order, run in supercell 100/010/001
Crystal: 60 atoms, lattice volume = 1862.459 Å³
Magnetization: 2.0000 μB (260.0000 up, 258.0000 down)
Absolute magnetization: 2.1569 μB (∫|ρ↑−ρ↓|, with the PAW one-centre terms)
E sigma→0 (E₀):  -246606.318414 eV

Our DFT code, HSE06, polymorph S448, a rival (ud in 100/010/001), run in supercell 100/010/001
Crystal: 60 atoms, lattice volume = 1862.459 Å³
Magnetization: 0.0000 μB (259.0000 up, 259.0000 down)
Absolute magnetization: 2.1557 μB (∫|ρ↑−ρ↓|, with the PAW one-centre terms)
E sigma→0 (E₀):  -246606.318415 eV

That rival above the lowest order, polymorph S448. It is the closest among the orders that fit one supercell with the lowest, kept their moments before the hybrid and differ from it in the fitted pairs' alignments. The hybrid's difference is rounded to a hundredth of a meV
functional  meV a primitive cell
r²SCAN+U    -0.001
HSE06       -0.000
other orders that lie below that rival in r²SCAN+U and weren't run in HSE06: 14, the nearest within 0.001 meV of the lowest

No Monte Carlo for polymorph S448, as the fit doesn't determine the couplings: the orders' rms energy is under a tenth of a meV
range of the orders' energies, a spin, over k_B (K): 0.0354

The lowest order after its own relaxation in r²SCAN+U+D4, polymorph S448
state         atoms  volume (Å³ an atom)  space group  E (eV)         gap (eV)  moments (μB)
lowest order  60     31.041               P1           -247112.76027  3.377     Ce +0.99,+0.99



Our DFT code, the run with spin–orbit coupling, polymorph S448. Fully relativistic potentials give this energy a zero of its own.
  R²SCAN+U gives a shell that isn't half full too little orbital moment, in an f shell by several times, so its orbital and total
  moments here are unreliable
Magnetization: |M| = 1.9813 μB,  M = (+1.9813, -0.0003, +0.0002) μB
E sigma→0 (E₀):  -246662.196393 eV
--- Hubbard shell moments (per corrected site; Tr N in electrons; μ in μ_B) ---
  shell 0 (Ce): Tr N=1.1156  μ_S=(+0.9965, -0.0004, +0.0000)  μ_L=(-0.2036, +0.0010, -0.0033)  μ=(+0.7929, +0.0006, -0.0033)
  shell 1 (Ce): Tr N=1.1152  μ_S=(+0.9966, -0.0001, +0.0003)  μ_L=(-0.2098, -0.0002, -0.0035)  μ=(+0.7868, -0.0004, -0.0032)

Our DFT code, high-frequency dielectric tensor by linear response in HSE06, polymorph S448, and the hybrid's share of exact exchange
  4.137   -0.038    0.063
 -0.038    3.994    0.058
  0.063    0.058    4.004
3 / trace = 3 / 12.135 = 0.247
Our DFT code warned that the k-mesh looks too coarse for this response.

On the structure relaxed in r2SCAN+EpsX+D4, polymorph S448 (60 atoms, P1, 30.652 Å³ an atom). The gaps are between the points of a coarse k-mesh, and so are upper limits
method and order              E (eV)         gap (eV)  net moment (μB)  moments (μB)
r2SCAN+EpsX+D4, lowest order  -247069.56724  5.16      2.0              Ce +0.99,+0.99
HSE06+D4, lowest order        -246621.69571  4.171     2.0              Ce +0.99,+0.99

The lowest order's own cell after that relaxation, and its moments over 0.3 μB, polymorph S448
a =  10.4088   0.0182  -0.0065  (Å; length 10.409)
b =  -0.1426  12.2140  -0.0056  (Å; length 12.215)
c =  -3.4073  -5.8296  14.4705  (Å; length 15.968)
element  fractional position   moment (μB)
Ce       0.8764 0.8333 0.4981  +0.99
Ce       0.9828 0.1303 0.1229  +0.99

Starting structure, polymorph S556, as r²SCAN+rVV10 relaxed it
atoms  volume (Å³ an atom)
60     30.414

Our DFT code, linear response in r²SCAN+U, polymorph S556, in a first state, with U in = Ce 4.0 eV, cell repeated 1×1×1
Crystal: 60 atoms, lattice volume = 1824.850 Å³
The response gave no U.

Mean energy of the shell's filled levels (eV), polymorph S556, and the U at which r²SCAN+U meets HSE06: U in + (HSE06 − at U in) / (at U in + 1 − at U in)
element  measured from                       HSE06  at U in  at U in + 1  U (eV)
Ce       the mean of the filled Br p levels  1.284  0.393    -0.14        2.33

Our DFT code, linear response in r²SCAN+U, polymorph S556, in the lowest state of an earlier search, with U in = Ce 2.33 eV, cell repeated 1×1×1
Crystal: 60 atoms, lattice volume = 1824.850 Å³
Ce (atom 52 and its equivalents): n₀ = 1.1649, χ₀ = -0.0678 eV⁻¹, χ = -0.0531 eV⁻¹, U = 4.106 eV
Ce (atom 53 and its equivalents): n₀ = 1.1657, χ₀ = -0.0685 eV⁻¹, χ = -0.0534 eV⁻¹, U = 4.128 eV

Our DFT code, linear response in r²SCAN+U, polymorph S556, in the lowest state of an earlier search, with U in = Ce 4.12 eV, cell repeated 1×1×1
Crystal: 60 atoms, lattice volume = 1824.850 Å³
Ce (atom 52 and its equivalents): n₀ = 1.1251, χ₀ = -0.0446 eV⁻¹, χ = -0.0384 eV⁻¹, U = 3.597 eV
Ce (atom 53 and its equivalents): n₀ = 1.1255, χ₀ = -0.0450 eV⁻¹, χ = -0.0387 eV⁻¹, U = 3.622 eV

Our DFT code, linear response in r²SCAN+U, polymorph S556, in the lowest state of the search below, with U in = Ce 3.61 eV, cell repeated 1×1×1
Crystal: 60 atoms, lattice volume = 1824.850 Å³
Ce (atom 52 and its equivalents): n₀ = 1.1352, χ₀ = -0.0502 eV⁻¹, χ = -0.0422 eV⁻¹, U = 3.748 eV
Ce (atom 53 and its equivalents): n₀ = 1.1357, χ₀ = -0.0507 eV⁻¹, χ = -0.0426 eV⁻¹, U = 3.761 eV

U by element, polymorph S556. The U used comes from the state before the last search, as the mean over that element's sites, and the last column is how far it moves when recalculated in that search's lowest state
element  U used (eV)  from             change (eV)
Ce       3.61         linear response  0.14

Occupation-matrix control in r²SCAN+U, polymorph S556, Ce with 1 electrons: 11 of 11 starts converged (its two orbital bases give 11 distinct high-spin fillings), and the lowest 10 are listed.
  
start                above lowest (eV an ion)  gap (eV)  moments (μB)
↑ x3, ↓ none         0.0000                    3.53      Ce -1.00,+1.00
↑ y3, ↓ none         0.0000                    3.53      Ce +1.00,+1.00
↑ xyz, ↓ none        0.0015                    3.53      Ce +1.00,+1.00
↑ yz2, ↓ none        0.0142                    3.54      Ce +0.99,+0.99
↑ y(z2-x2), ↓ none   0.0146                    3.54      Ce +0.99,+0.99
↑ xz2, ↓ none        0.0172                    3.54      Ce +0.99,+0.99
↑ x(y2-z2), ↓ none   0.0176                    3.54      Ce +0.99,+0.99
↑ z(x2-y2), ↓ none   0.0313                    3.51      Ce +0.99,+0.99
↑ z3, ↓ none         0.1764                    3.27      Ce +0.99,+0.99
↑ y(3x2-y2), ↓ none  0.2375                    3.21      Ce +0.99,+0.99

The routes to the ground state at that U, polymorph S556. Each is named for its start, which the run is free to leave. The fillings tried have the nominal charge's count of electrons, or one within an electron of it. Where none of them beat the state that the search began with, an element's lowest filling is that state's
route                          E (eV)         gap (eV)  moments (μB)
lowest of all                  -247106.74116  3.534     Ce -1.00,+1.00
each element's lowest filling  -247106.74108  3.53      Ce +1.00,+1.00
Our code's search              -247106.74115  3.534     Ce -1.00,+1.00
U-ramping                      not converged            none

Unlike fillings after relaxation of the cell and atoms in r²SCAN+U+D4, polymorph S556. The spin orders are calculated on filling 2
state      atoms  volume (Å³ an atom)  space group  E (eV)         gap (eV)  moments (μB)
filling 1  60     30.859               P1           -247112.79179  3.517     Ce +1.00,+1.00
filling 2  60     30.859               P1           -247112.7918   3.517     Ce +1.00,+1.00

The primitive cell to which the supercells and wavevectors below refer, and its spins, polymorph S556
a =  10.4015  -0.0124   0.0253  (Å; length 10.402)
b =   0.9778  12.7691   0.0018  (Å; length 12.807)
c =   4.4676   5.9634  13.9500  (Å; length 15.815)
element  fractional position   moment (μB)
Ce       0.4187 0.2285 0.9478  +1.00
Ce       0.2749 0.1173 0.7146  +1.00

Collinear spin orders in r²SCAN+U, polymorph S556, with the occupation matrices held (which in tests changed such energies by up to about a third): the lowest 14 of 14, each against parallel spins in its own supercell (rows of the matrix on the primitive cell)
supercell    spins  above parallel (meV a primitive cell)  gap (eV)
100/011/002  uddu   -0.063                                 3.53
100/010/002  uddu   -0.063                                 3.52
100/020/001  uddu   -0.060                                 3.53
100/010/001  ud     -0.060                                 3.52
200/010/001  uddu   -0.060                                 3.52
101/011/002  uddu   -0.059                                 3.52
101/010/002  uddu   -0.059                                 3.52
110/020/001  uddu   -0.059                                 3.52
101/010/002  uudd   -0.001                                 3.52
100/010/002  uudd   -0.001                                 3.51
200/010/001  uudd   -0.000                                 3.52
101/011/002  uudd   -0.000                                 3.52
110/020/001  uudd   -0.000                                 3.52
100/011/002  uudd   0.000                                  3.52

The order that is called the lowest from here on, polymorph S556
ud in 100/010/001
It lies 0.003 meV a primitive cell above uddu in 100/011/002, and is taken because a near-tie goes to the earlier supercell in a fixed list, and to parallel spins.

Heisenberg fit, E = −Σ J s·s′ over pairs of unit spins within 11.83 Å, polymorph S556: 14 orders, rms energy 0.046 meV, rms miss of an order that is left out 0.001 meV
pair   distance (Å)  pairs a cell  J (meV)  error (meV)
Ce–Ce  5.05–5.05     1             -0.030   0.000
Ce–Ce  8.86–8.86     1             -0.001   0.000
Ce–Ce  10.40–10.40   2             0.000    0.000
Ce–Ce  10.61–10.61   1             -0.000   0.000
Ce–Ce  11.30–11.30   1             0.000    0.000

Our DFT code, HSE06, polymorph S556, the lowest order, run in supercell 100/010/002
Crystal: 120 atoms, lattice volume = 3703.134 Å³
Magnetization: 0.0000 μB (518.0000 up, 518.0000 down)
Absolute magnetization: 4.3127 μB (∫|ρ↑−ρ↓|, with the PAW one-centre terms)
E sigma→0 (E₀):  -493212.419279 eV

Our DFT code, HSE06, polymorph S556, a rival (uddu in 100/010/002), run in supercell 100/010/002
Crystal: 120 atoms, lattice volume = 3703.134 Å³
Magnetization: 0.0000 μB (518.0000 up, 518.0000 down)
Absolute magnetization: 4.3132 μB (∫|ρ↑−ρ↓|, with the PAW one-centre terms)
E sigma→0 (E₀):  -493212.419278 eV

That rival above the lowest order, polymorph S556. It is the closest among the orders that fit one supercell with the lowest, kept their moments before the hybrid and differ from it in the fitted pairs' alignments. The hybrid's difference is rounded to a hundredth of a meV
functional  meV a primitive cell
r²SCAN+U    -0.003
HSE06       0.000
other orders that lie below that rival in r²SCAN+U and weren't run in HSE06: 1, the nearest within 0.003 meV of the lowest

No Monte Carlo for polymorph S556, as the fit doesn't determine the couplings: the orders' rms energy is under a tenth of a meV
range of the orders' energies, a spin, over k_B (K): 0.369

The lowest order after its own relaxation in r²SCAN+U+D4, polymorph S556
state         atoms  volume (Å³ an atom)  space group  E (eV)         gap (eV)  moments (μB)
lowest order  60     30.859               P1           -247112.79187  3.523     Ce +1.00,-1.00



Our DFT code, the run with spin–orbit coupling, polymorph S556. Fully relativistic potentials give this energy a zero of its own.
  R²SCAN+U gives a shell that isn't half full too little orbital moment, in an f shell by several times, so its orbital and total
  moments here are unreliable
Magnetization: |M| = 0.0001 μB,  M = (+0.0000, +0.0000, -0.0001) μB
E sigma→0 (E₀):  -246662.148120 eV
--- Hubbard shell moments (per corrected site; Tr N in electrons; μ in μ_B) ---
  shell 0 (Ce): Tr N=1.1321  μ_S=(+1.0026, +0.0000, +0.0000)  μ_L=(-0.2047, +0.0037, +0.0049)  μ=(+0.7979, +0.0037, +0.0049)
  shell 1 (Ce): Tr N=1.1321  μ_S=(-1.0035, +0.0000, -0.0003)  μ_L=(+0.2016, -0.0035, -0.0038)  μ=(-0.8019, -0.0035, -0.0041)

Our DFT code, high-frequency dielectric tensor by linear response in HSE06, polymorph S556, and the hybrid's share of exact exchange
  4.187    0.024   -0.107
  0.024    3.993    0.019
 -0.106    0.019    4.055
3 / trace = 3 / 12.235 = 0.245
Our DFT code warned that the k-mesh looks too coarse for this response.

On the structure relaxed in r2SCAN+EpsX+D4, polymorph S556 (60 atoms, P1, 30.527 Å³ an atom). The gaps are between the points of a coarse k-mesh, and so are upper limits
method and order                E (eV)         gap (eV)  net moment (μB)  moments (μB)
r2SCAN+EpsX+D4, lowest order    -247069.94959  5.318     0.0              Ce +1.00,-1.00
r2SCAN+EpsX+D4, parallel spins  -247069.94949  5.299     2.0              Ce +1.00,+1.00
HSE06+D4, lowest order          -246621.73266  4.341     0.0              Ce +0.99,-0.99

The lowest order's own cell after that relaxation, and its moments over 0.3 μB, polymorph S556
a =  10.3682  -0.0109   0.0227  (Å; length 10.368)
b =   0.9765  12.7207   0.0092  (Å; length 12.758)
c =   4.4509   5.9496  13.8993  (Å; length 15.761)
element  fractional position   moment (μB)
Ce       0.4188 0.2289 0.9480  +1.00
Ce       0.2753 0.1174 0.7142  -1.00
